# Powder patterns and thermal motion: Sr2CdSi6Pb3O18, polymorph S37

DFT here is VASP in r²SCAN+rVV10.

The nominal charges in Sr2CdSi6Pb3O18 are Sr +2, Cd +2, Si +4, Pb +2 and O -2.

Conventional cell of polymorph S37 at 300 K, from DFT's static cell and the learned potential's expansion by zero-point and thermal motion together
| Space group | a (Å) | b | c | α (°) | β | γ |
| --- | --- | --- | --- | --- | --- | --- |
| P-1 | 8.465 | 10.056 | 10.789 | 110.3 | 90.2 | 100.1 |

Its highest X-ray peaks from 2θ = 3.1° to 70°, simulated for a wavelength of 1.5406 Å and lines 0.12° wide, each given by the reflection that adds the most at its top, and how far the learned potential's own cell would shift that
| h k l | d (Å) | 2θ (°) | Peak's height (highest = 100) | Shift in 2θ (°) |
| --- | --- | --- | --- | --- |
| 2 1 0 | 3.550 | 25.06 | 64 | 0.04 |
| 2 −2 0 | 3.432 | 25.94 | 55 | −0.04 |
| 1 0 −3 | 3.198 | 27.87 | 57 | 0.04 |
| 1 −2 3 | 3.173 | 28.10 | 68 | −0.09 |
| 0 3 0 | 3.088 | 28.89 | 100 | −0.08 |
| −2 1 2 | 3.052 | 29.24 | 42 | 0.04 |

Mean square displacements in S37 at 300 K, in the learned potential (Å²)
| O | Si | Sr | Cd | Pb |
| --- | --- | --- | --- | --- |
| 0.0097 | 0.0064 | 0.0082 | 0.0088 | 0.0096 |

Limits and warnings
Texture, absorption, anomalous scattering and diffuse scattering are left out.
Neutrons are strongly absorbed by natural Cd, and that absorption is left out.
For Pb in S37 44% of the rms force isn't harmonic at 600 K, so that element's motion is rough from there.
No separate long-range electric term is added to the phonons, so the splitting of longitudinal from transverse optical modes is missing at Γ and rough near it.
